# An interface by DFT for Zr: Li20Zr2Ti

Its self-consistent runs, the preliminary ones and those for corrections included. Energies and band edges depend on the cutoff and k-points, and different programs and functionals share no zero
| Program | Functional | Cutoff (eV) | Cell | Å³/atom | k-points | Energy (eV) | Pressure (GPa) | Largest force (eV/Å) |
| --- | --- | --- | --- | --- | --- | --- | --- | --- |
| Our DFT code | r2scan | 500 | Zr2 | 23.361 | 24 | −8390.02366 | 0.738 | 0.0000 |
| Our DFT code | r2scan | 500 | Zr2 | 23.493 | 162 | −8390.04666 | 0.014 | 0.0000 |
| Our DFT code | r2scan | 500 | Zr2 | 23.501 | 308 | −8390.04662 | 0.001 | 0.0000 |
| Our DFT code | r2scan | 500 | Li1 | 20.532 | 29 | −205.11990 | 0.369 | 0.0000 |
| Our DFT code | r2scan | 500 | Li1 | 21.052 | 165 | −205.13232 | −0.018 | 0.0000 |
| Our DFT code | r2scan | 500 | Li1 | 21.027 | 165 | −205.13233 | −0.002 | 0.0000 |
| Our DFT code | r2scan | 500 | Li1 | 21.016 | 328 | −205.13403 | −0.000 | 0.0000 |
| Our DFT code | r2scan | 500 | Zr4 | 51.834 | 19 | −16778.06921 | −0.582 | 0.0135 |
| Our DFT code | r2scan | 500 | Zr4 | 51.834 | 33 | −16778.07327 | −0.560 | 0.0237 |
| Our DFT code | r2scan | 500 | Zr2 | 23.501 | 231 | −8390.04558 | 0.005 | 0.0000 |
| Our DFT code | r2scan | 500 | Li5 | 40.850 | 43 | −1025.11960 | 0.132 | 0.0048 |
| Our DFT code | r2scan | 500 | Li5 | 40.850 | 91 | −1025.13138 | 0.128 | 0.0183 |
| Our DFT code | r2scan | 500 | Li1 | 21.016 | 2314 | −205.13386 | −0.000 | 0.0000 |
| Our DFT code | r2scan | 500 | Li5 | 39.234 | 85 | −1025.12418 | 0.332 | 0.0064 |
| Our DFT code | r2scan | 500 | Zr36Li50 | 33.524 | 6 | −161262.85116 | −0.205 | 0.0360 |
| Our DFT code | r2scan | 500 | Zr36Li50 | 33.524 | 19 | −161262.91455 | −0.211 | 0.0272 |
| Our DFT code | r2scan | 500 | Zr36 | 80.086 | 19 | −151002.65079 | −0.364 | 0.0177 |
| Our DFT code | r2scan | 500 | Li50 | 57.662 | 19 | −10251.15811 | 0.228 | 0.0164 |
